# The study of self-trapping for F1-1: Sr2CdSi6Pb3O18

Its other runs
| Program | Run | Functional | Cutoff or basis | Atoms | k-mesh | Energy (eV) | Levels round the gap (eV) |
| --- | --- | --- | --- | --- | --- | --- | --- |
| VASP | supercell | pbesol | 300 eV | 120 | one point | −876.31190 | 2.796 2.836 6.809 6.823 |
| VASP | supercell | r2scan+rvv10 | 420 eV | 120 | one point | −1815.56431 | 2.802 2.839 7.213 7.258 |
| VASP | supercell distorted for a carrier | pbesol | 300 eV | 120 | one point | −875.69936 | 2.755 3.938 6.726 6.800 |
| VASP | supercell distorted for a carrier | pbesol | 300 eV | 120 | one point | −875.61438 | 2.758 4.025 6.724 6.798 |
| VASP | supercell distorted for a carrier | pbesol | 300 eV | 120 | one point | −875.67537 | 2.755 3.964 6.722 6.799 |
| VASP | supercell distorted for a carrier | pbesol | 300 eV | 120 | one point | −875.76393 | 2.972 3.298 6.718 6.790 |
| VASP | supercell distorted for a carrier | pbesol | 300 eV | 120 | one point | −875.59999 | 2.755 4.037 6.716 6.794 |
| VASP | supercell distorted for a carrier | pbesol | 300 eV | 120 | one point | −875.68860 | 2.759 3.950 6.726 6.800 |
| VASP | supercell distorted for a carrier | r2scan+rvv10 | 420 eV | 120 | one point | −1814.83937 | 2.766 4.118 7.115 7.169 |
| VASP | supercell | pbesol | 300 eV | 120 | one point | −876.31151 | 2.798 2.839 6.803 6.825 |
| VASP | supercell distorted for a carrier | pbesol | 300 eV | 120 | one point | −875.99265 | 3.273 3.382 6.756 6.803 |
| VASP | supercell distorted for a carrier | pbesol | 300 eV | 120 | one point | −876.00664 | 3.268 3.353 6.736 6.821 |
| VASP | supercell distorted for a carrier | pbesol | 300 eV | 120 | one point | −876.02694 | 3.223 3.350 6.758 6.795 |
| VASP | supercell distorted for a carrier | pbesol | 300 eV | 120 | one point | −876.02986 | 3.230 3.333 6.725 6.817 |
| VASP | supercell distorted for a carrier | r2scan+rvv10 | 420 eV | 120 | one point | −1815.26651 | 3.282 3.382 7.130 7.209 |
